# Phonons of CoCuO2 in DFT: SrCoCu3O4

Calculated with VASP (r²SCAN+rVV10) and phonopy.

## The displacements

| Run | Atom | Displacement (Å) | Energy above the undisplaced cell (meV) | Restoring force over displacement (eV/Å²) | Electronic steps |
| --- | --- | --- | --- | --- | --- |
| 1 | O 1 | 0.0000 −0.0131 0.0151 | 4.37 | 21.985 | 30 |
| 2 | Co 49 | 0.0000 −0.0131 0.0151 | 6.35 | 30.940 | 24 |
| 3 | Cu 73 | 0.0000 −0.0131 0.0151 | 3.74 | 17.625 | 32 |
| 4 | O 1 | −0.0000 0.0131 −0.0151 | 4.73 | 21.651 | 18 |
| 5 | Cu 73 | −0.0000 0.0131 −0.0151 | 3.74 | 17.639 | 35 |
| 6 | Co 49 | −0.0000 0.0131 −0.0151 | 6.36 | 30.935 | 33 |

## The run that the report quotes

```
DAV:  18    -0.974331966908E+03    0.18301E-03   -0.24009E-03 11896   0.925E-01    0.225E-01
DAV:  19    -0.974331407112E+03    0.55980E-03   -0.13456E-03 12896   0.623E-01    0.128E-01
DAV:  20    -0.974331346987E+03    0.60125E-04   -0.11284E-03 11528   0.400E-01    0.947E-02
DAV:  21    -0.974331313490E+03    0.33498E-04   -0.44917E-04 12880   0.186E-01    0.627E-02
DAV:  22    -0.974331303883E+03    0.96063E-05   -0.12848E-04 11864   0.110E-01    0.447E-02
DAV:  23    -0.974331308394E+03   -0.45110E-05   -0.42432E-05  9200   0.127E-01    0.276E-02
DAV:  24    -0.974331305840E+03    0.25542E-05   -0.25193E-05  7832   0.713E-02
   1 F= -.97433131E+03 E0= -.97433131E+03  d E =-.217331E-27
```

```
  FREE ENERGIE OF THE ION-ELECTRON SYSTEM (eV)
  ---------------------------------------------------
  free  energy   TOTEN  =      -974.33130584 eV

  energy  without entropy=     -974.33130584  energy(sigma->0) =     -974.33130584
 POSITION                                       TOTAL-FORCE (eV/Angst)
 -----------------------------------------------------------------------------------
      1.40935      0.81369     10.27870        -0.049826     -0.066560      0.083187
      4.22804      0.81369     10.27870         0.000112     -0.003162      0.014286
      7.04674      0.81369     10.27870         0.000073      0.002237      0.010172
      1.40935     -4.06844     10.27870        -0.000073      0.002237      0.010172
      4.22804     -4.06844     10.27870        -0.000112     -0.003162      0.014286
      7.04674     -4.06844     10.27870         0.049826     -0.066560      0.083187
      0.00000     -6.50950     10.27870        -0.000000      0.003791      0.010609
      2.81870     -6.50950     10.27870         0.001193      0.003413      0.011508
      5.63739      3.25475     10.27870         0.000249     -0.001155      0.011151
      0.00000     -1.62737     10.27870         0.000000     -0.050701      0.051428
      2.81870     -1.62737     10.27870        -0.000249     -0.001155      0.011151
      5.63739     -1.62737     10.27870        -0.001193      0.003413      0.011508
      0.00000     -8.13687      4.65053         0.000000     -0.002442      0.010207
      2.81870      1.62737      4.65053         0.000372      0.002656      0.008814
      5.63739      1.62737      4.65053         0.000497      0.000445      0.010734
      0.00000     -3.25475      4.65053        -0.000000      0.001489      0.009835
      2.81870     -3.25475      4.65053        -0.000497      0.000445      0.010734
      5.63739     -3.25475      4.65053        -0.000372      0.002656      0.008814
      7.04674     -0.81369      4.65053        -0.000851      0.000630      0.010069
      1.40935     -5.69581      4.65053         0.000851      0.000630      0.010069
      4.22804     -5.69581      4.65053        -0.002526     -0.001462      0.009152
      7.04674      4.06844      4.65053         0.001944     -0.002105      0.008762
      1.40935     -0.81369      4.65053        -0.001944     -0.002105      0.008762
      4.22804     -0.81369      4.65053         0.002526     -0.001462      0.009152
      0.00000     -8.13687      0.97764         0.000000     -0.050689      0.034118
      2.81870      1.62737      0.97764         0.001050     -0.001357     -0.009712
      5.63739      1.62737      0.97764         0.000072      0.000998     -0.009237
      0.00000     -3.25475      0.97764        -0.000000      0.002796     -0.006539
      2.81870     -3.25475      0.97764        -0.000072      0.000998     -0.009237
      5.63739     -3.25475      0.97764        -0.001050     -0.001357     -0.009712
      7.04674     -0.81369      0.97764        -0.001925      0.004299     -0.009421
      1.40935     -5.69581      0.97764         0.001925      0.004299     -0.009421
      4.22804     -5.69581      0.97764        -0.002038     -0.001867     -0.008526
      7.04674      4.06844      0.97764        -0.058382     -0.071996      0.068415
      1.40935     -0.81369      0.97764         0.058382     -0.071996      0.068415
      4.22804     -0.81369      0.97764         0.002038     -0.001867     -0.008526
      1.40935      0.81369      6.60580        -0.002790      0.000759     -0.010005
      4.22804      0.81369      6.60580         0.002755      0.000965     -0.009815
      7.04674      0.81369      6.60580        -0.000473      0.000930     -0.010355
      1.40935     -4.06844      6.60580         0.000473      0.000930     -0.010355
      4.22804     -4.06844      6.60580        -0.002755      0.000965     -0.009815
      7.04674     -4.06844      6.60580         0.002790      0.000759     -0.010005
      0.00000     -6.50950      6.60580         0.000000     -0.000048     -0.009782
      2.81870     -6.50950      6.60580         0.000138      0.000531     -0.011320
      5.63739      3.25475      6.60580         0.000388     -0.003641     -0.009780
      0.00000     -1.62737      6.60580         0.000000     -0.003565     -0.011052
      2.81870     -1.62737      6.60580        -0.000388     -0.003641     -0.009780
      5.63739     -1.62737      6.60580        -0.000138      0.000531     -0.011320
      0.00000     -0.01311      0.01511        -0.000000      0.466625     -0.414388
      2.81870      0.00000      0.00000        -0.000500      0.015490     -0.013060
      5.63739     -0.00000      0.00000        -0.000893     -0.001951     -0.001084
      0.00000     -4.88212      0.00000         0.000000     -0.005158     -0.000770
      2.81870     -4.88212      0.00000         0.000893     -0.001951     -0.001084
      5.63739     -4.88212      0.00000         0.000500      0.015490     -0.013060
      7.04674     -2.44106      0.00000         0.018392     -0.032670     -0.006993
      1.40935     -7.32319      0.00000        -0.018392     -0.032670     -0.006993
      4.22804      2.44106      0.00000        -0.002188     -0.000409     -0.001275
      7.04674      2.44106      0.00000        -0.020076     -0.031757     -0.006725
      1.40935     -2.44106      0.00000         0.020076     -0.031757     -0.006725
      4.22804     -2.44106      0.00000         0.002188     -0.000409     -0.001275
      0.00000      0.00000      5.62817        -0.000000      0.003212      0.001896
      2.81870      0.00000      5.62817         0.000206      0.001259      0.000859
      5.63739     -0.00000      5.62817        -0.000130     -0.000572     -0.000129
      0.00000     -4.88212      5.62817         0.000000     -0.001137     -0.000027
      2.81870     -4.88212      5.62817         0.000130     -0.000572     -0.000129
      5.63739     -4.88212      5.62817        -0.000206      0.001259      0.000859
      7.04674     -2.44106      5.62817        -0.000112     -0.000557      0.000085
      1.40935     -7.32319      5.62817         0.000112     -0.000557      0.000085
      4.22804      2.44106      5.62817        -0.000168     -0.000230      0.000133
      7.04674      2.44106      5.62817        -0.000070     -0.000628      0.000075
      1.40935     -2.44106      5.62817         0.000070     -0.000628      0.000075
      4.22804     -2.44106      5.62817         0.000168     -0.000230      0.000133
      0.00000     -8.13687      2.81408        -0.000000      0.010087     -0.000892
      2.81870      1.62737      2.81408         0.000510      0.000788     -0.001768
      5.63739      1.62737      2.81408        -0.000211     -0.000452     -0.000736
      0.00000     -3.25475      2.81408         0.000000     -0.000969     -0.000248
      2.81870     -3.25475      2.81408         0.000211     -0.000452     -0.000736
      5.63739     -3.25475      2.81408        -0.000510      0.000788     -0.001768
      7.04674     -0.81369      2.81408         0.000124      0.000328     -0.001134
      1.40935     -5.69581      2.81408        -0.000124      0.000328     -0.001134
      4.22804     -5.69581      2.81408        -0.001356     -0.000453     -0.001010
      7.04674      4.06844      2.81408        -0.002747     -0.002140      0.012913
      1.40935     -0.81369      2.81408         0.002747     -0.002140      0.012913
      4.22804     -0.81369      2.81408         0.001356     -0.000453     -0.001010
      1.40935      0.81369      8.44225        -0.003254     -0.002150      0.016235
      4.22804      0.81369      8.44225        -0.000475      0.000459      0.001427
      7.04674      0.81369      8.44225        -0.000236     -0.000134      0.000603
      1.40935     -4.06844      8.44225         0.000236     -0.000134      0.000603
      4.22804     -4.06844      8.44225         0.000475      0.000459      0.001427
      7.04674     -4.06844      8.44225         0.003254     -0.002150      0.016235
      0.00000     -6.50950      8.44225         0.000000     -0.000536      0.002947
      2.81870     -6.50950      8.44225         0.000545     -0.000325      0.001715
      5.63739      3.25475      8.44225        -0.000347     -0.000131      0.001675
      0.00000     -1.62737      8.44225        -0.000000      0.010591      0.002885
      2.81870     -1.62737      8.44225         0.000347     -0.000131      0.001675
      5.63739     -1.62737      8.44225        -0.000545     -0.000325      0.001715
 -----------------------------------------------------------------------------------
    total drift:                                0.000001      0.005822      0.005000
```

## Frequencies at the wave vectors that the supercell holds, in THz

(0.333, −0.167, 0.000): 3.17 3.28 3.50 3.62 3.92 6.54 6.92 7.10 8.19 9.60 9.89 10.39 15.56 16.06 16.08 16.62 17.12 17.72 18.27 19.28 19.89 20.61 20.73 21.61

(−0.333, −0.333, 0.000): 3.26 3.55 3.55 3.70 7.27 7.27 8.64 9.16 11.85 11.85 11.91 11.91 14.44 15.02 16.92 16.92 17.05 17.65 17.65 17.98 19.25 19.25 20.44 20.44

(0.000, 0.500, 0.000): 3.41 3.52 3.60 3.66 6.74 7.13 8.72 8.86 9.30 9.70 13.43 13.53 14.72 15.32 16.36 16.77 17.05 17.08 17.22 17.86 19.30 20.25 20.40 21.42

Further known sources of error: the electrons' incomplete convergence.
